# Powder patterns and thermal motion: Na2Cu4TeCl8, polymorph S4

DFT here is VASP in r²SCAN+rVV10.

The nominal charges in Na2Cu4TeCl8 are Na +1, Cu +2, Te -2 and Cl -1.

Conventional cell of polymorph S4 at 300 K, from DFT's static cell and the learned potential's expansion by zero-point and thermal motion together
| Space group | a (Å) | b | c | α (°) | β | γ |
| --- | --- | --- | --- | --- | --- | --- |
| P1 | 8.343 | 9.126 | 9.355 | 80.7 | 73.8 | 83.5 |

Its highest X-ray peaks from 2θ = 3.1° to 70°, simulated for a wavelength of 1.5406 Å and lines 0.12° wide, each given by the reflection that adds the most at its top
| h k l | d (Å) | 2θ (°) | Peak's height (highest = 100) |
| --- | --- | --- | --- |
| 1 0 0 | 7.991 | 11.06 | 26 |
| 1 0 1 | 6.932 | 12.76 | 100 |
| 1 1 0 | 6.196 | 14.28 | 80 |
| 2 1 1 | 3.914 | 22.70 | 27 |
| −1 1 2 | 3.358 | 26.53 | 27 |
| 3 2 1 | 2.486 | 36.11 | 28 |

Mean square displacements in S4 at 300 K, in the learned potential (Å²)
| Na | Cl | Cu | Te |
| --- | --- | --- | --- |
| 0.0700 | 0.0310 | 0.0457 | 0.0213 |

Limits and warnings
Texture, absorption, anomalous scattering and diffuse scattering are left out.
The peaks' angles have no error bar, since the learned potential's relaxed structure is too far from DFT's for their lines to be compared.
For these phonons DFT's structure of S4 was relaxed afresh in the learned potential, which changed it by 2.9% in volume and up to 0.62 Å in an atom's place. Only the thermal motion and expansion come from the result, which can differ from the search's structure too.
In S4 65% of the rms force at 300 K isn't harmonic, so its values at that temperature and above are rough.
For Na in S4 48% of the rms force isn't harmonic at 100 K, so that element's motion is rough from there.
No separate long-range electric term is added to the phonons, so the splitting of longitudinal from transverse optical modes is missing at Γ and rough near it.




Further known sources of error: the form of the fit or interpolation.